# Local structure and the atoms' vibrations: CaAlSClO, polymorph S9

The nominal charges in CaAlSClO are Ca +2, Al +3, S -2, Cl -1 and O -2.

Local structure and the atoms' vibrations of polymorph S9: near contacts, from the learned potential's harmonic phonons
| Pair | Contacts in the primitive cell | Mean length (Å) | Static variance (Å²) | Thermal σ² at 20 K (Å²) | At 300 K | Range of lengths (Å) | Range of σ² at 300 K |
| --- | --- | --- | --- | --- | --- | --- | --- |
| Al–O | 36 | 1.805 | 0.0001 | 0.0025 | 0.0029 | 1.789 to 1.821 | 0.0027 to 0.0031 |
| Al–S | 12 | 2.150 | 0.0000 | 0.0022 | 0.0026 | 2.138 to 2.158 | 0.0026 to 0.0027 |
| S–Cl | 24 | 3.669 | 0.0459 | 0.0057 | 0.0200 | 3.368 to 4.101 | 0.0149 to 0.0353 |
| Ca–S | 36 | 2.819 | 0.0048 | 0.0041 | 0.0094 | 2.701 to 2.953 | 0.0060 to 0.0158 |
| Cl–Cl | 34 | 3.689 | 0.0481 | 0.0070 | 0.0280 | 3.313 to 4.103 | 0.0149 to 0.0420 |
| Ca–Cl from 2.70 Å | 36 | 2.781 | 0.0035 | 0.0046 | 0.0118 | 2.698 to 2.906 | 0.0081 to 0.0198 |
| Ca–Cl from 3.20 Å | 2 | 3.209 | 0.0001 | 0.0127 | 0.0997 | 3.200 to 3.218 | 0.0978 to 0.1016 |

The atoms' vibrations in S9, where β is the reduced partition function ratio for a nominal isotope one unit heavier than the element's mean mass
| Element | Kinetic energy at 300 K (meV) | Mean force constant (N/m) | 1000 ln β per mass unit at 300 K | At 600 K |
| --- | --- | --- | --- | --- |
| O | 58.84 | 296 | 45.65 | 12.72 |
| Al | 53.67 | 358 | 20.58 | 5.60 |
| S | 44.26 | 148 | 6.41 | 1.68 |
| Cl | 40.75 | 56 | 2.09 | 0.53 |
| Ca | 41.62 | 92 | 2.68 | 0.68 |

Limits and warnings
The motion is harmonic, so the peaks are symmetric. These values have no error bar of their own.
For Cl in S9 42% of the rms force isn't harmonic at 600 K, so that element's motion is rough from there.
No separate long-range electric term is added to the phonons, so the splitting of longitudinal from transverse optical modes is missing at Γ and rough near it.
A shell ends at the widest gap in its distances that begins within 1.35 times the shortest. For loose contacts a small change of structure can move that end far, so their counts and means can't be compared between polymorphs. The S–Cl contacts stop at 4.101 Å, and the next is at 4.577 Å. The Cl–Cl contacts stop at 4.103 Å, and the next is at 4.497 Å.

Wall time and hardware
The phonons, the pair distributions and the neutron spectra together, in the learned potential, for S9 (60 atoms in the cell): 36 s on one H100 and 20 CPU cores, both shared with up to five other calculations.
